# A search for the first reaction for S2: Zr5Po4F12

Its self-consistent runs, the preliminary ones and those for corrections included. Energies and band edges depend on the program, functional, cutoff and k-points. VASP's pressures are less well converged than its energies
| Program | Functional | Cutoff (eV) | Cell | Å³/atom | k-points | Energy (eV) | Pressure (GPa) | Largest force (eV/Å) |
| --- | --- | --- | --- | --- | --- | --- | --- | --- |
| VASP | r2scan+rvv10 (spin) | 500 | Zr4F16 | 12.027 | 11 | −224.07133 |  | 0.0439 |
| VASP | r2scan+rvv10 | 600 | Zr4F16 | 11.858 | 6 | −224.08646 | −0.092 | 0.0165 |
| VASP | r2scan+rvv10 | 600 | Zr4F16 | 11.858 | 32 | −224.08628 | −0.094 | 0.0166 |
| VASP | r2scan+rvv10 (spin) | 500 | Zr1Po2 | 33.777 | 12 | −144.16576 |  | 0.0317 |
| VASP | r2scan+rvv10 | 600 | Zr1Po2 | 33.098 | 13 | −144.24980 | −0.021 | 0.0007 |
| VASP | r2scan+rvv10 (spin) | 500 | Zr1Po2 | 33.098 | 38 | −144.20401 |  | 0.0069 |
| VASP | r2scan+rvv10 | 500 | Zr1Po2 | 33.098 | 38 | −144.20401 |  | 0.0062 |
| VASP | r2scan+rvv10 | 600 | Zr1Po2 | 33.098 | 147 | −144.23696 | 0.163 | 0.0034 |
| VASP | r2scan+rvv10 (spin) | 500 | Zr1C1 | 13.176 | 16 | −36.24477 |  | 0.0000 |
| VASP | r2scan+rvv10 | 600 | Zr1C1 | 13.004 | 35 | −36.27633 | 0.214 | 0.0000 |
| VASP | r2scan+rvv10 (spin) | 500 | Zr1C1 | 13.004 | 72 | −36.25431 |  | 0.0000 |
| VASP | r2scan+rvv10 | 500 | Zr1C1 | 13.004 | 72 | −36.25431 |  | 0.0000 |
| VASP | r2scan+rvv10 | 600 | Zr1C1 | 13.004 | 145 | −36.27805 | 0.235 | 0.0000 |
| VASP | r2scan+rvv10 (spin) | 500 | Zr2Po10 | 38.340 | 6 | −640.82433 |  | 0.6546 |
| VASP | r2scan+rvv10 | 600 | Zr2Po10 | 37.220 | 9 | −641.42479 | 0.020 | 0.0151 |
| VASP | r2scan+rvv10 | 600 | Zr2Po10 | 37.220 | 34 | −641.60981 | −0.069 | 0.0861 |
| VASP | r2scan+rvv10 (spin) | 500 | Po8Zr2 | 37.850 | 6 | −523.46069 |  | 0.2421 |
| VASP | r2scan+rvv10 | 600 | Po8Zr2 | 34.596 | 6 | −523.79710 | −0.002 | 0.0219 |
| VASP | r2scan+rvv10 | 600 | Po8Zr2 | 34.596 | 24 | −523.87002 | −0.030 | 0.0475 |
| VASP | r2scan+rvv10 (spin) | 500 | Zr8Po8F64 | 14.376 | 4 | −1096.92659 |  | 1.0253 |
| VASP | r2scan+rvv10 | 600 | Zr8Po8F64 | 12.910 | 3 | −1101.62920 | −0.055 | 0.0695 |
| VASP | r2scan+rvv10 | 600 | Zr8Po8F64 | 12.911 | 3 | −1101.64576 | 0.003 | 0.0215 |
| VASP | r2scan+rvv10 | 600 | Zr8Po8F64 | 12.911 | 10 | −1101.65404 | 0.027 | 0.0220 |
| VASP | r2scan+rvv10 (spin) | 500 | Zr2Po6 | 34.683 | 8 | −405.79251 |  | 0.8354 |
| VASP | r2scan+rvv10 | 600 | Zr2Po6 | 32.297 | 14 | −406.23705 | 0.005 | 0.0249 |
| VASP | r2scan+rvv10 | 600 | Zr2Po6 | 32.297 | 56 | −406.16146 | 0.019 | 0.1702 |
| VASP | r2scan+rvv10 | 600 | Zr2Po6 | 32.398 | 56 | −406.17426 | −0.063 | 0.0186 |
